# Phonons of CuBr in DFT: Na8Li7Ga7Cu8Br30

Calculated with VASP (r²SCAN+rVV10) and phonopy.

## The displacements

| Run | Atom | Displacement (Å) | Energy above the undisplaced cell (meV) | Restoring force over displacement (eV/Å²) | Electronic steps |
| --- | --- | --- | --- | --- | --- |
| 1 | Cu 1 | 0.0107 0.0053 0.0160 | 0.61 | 2.910 | 12 |
| 2 | Br 21 | 0.0107 0.0053 0.0160 | 1.18 | 5.604 | 11 |
| 3 | Cu 1 | −0.0107 −0.0053 −0.0160 | 0.59 | 2.702 | 13 |
| 4 | Br 21 | −0.0107 −0.0053 −0.0160 | 1.21 | 5.859 | 13 |

## The run that the report quotes

```
DAV:   7    -0.484465199176E+03   -0.35312E-03   -0.27548E-03  5392   0.313E-01    0.122E-01
DAV:   8    -0.484465225980E+03   -0.26804E-04   -0.45832E-04  4856   0.126E-01    0.637E-02
DAV:   9    -0.484465225022E+03    0.95763E-06   -0.20304E-04  5440   0.956E-02    0.195E-02
DAV:  10    -0.484465230454E+03   -0.54322E-05   -0.53828E-05  4616   0.370E-02    0.229E-02
DAV:  11    -0.484465229164E+03    0.12902E-05   -0.41634E-06  2856   0.138E-02    0.207E-02
DAV:  12    -0.484465230360E+03   -0.11957E-05   -0.17198E-05  5336   0.150E-02    0.113E-02
DAV:  13    -0.484465229935E+03    0.42483E-06   -0.20269E-06  2264   0.113E-02
   1 F= -.48446523E+03 E0= -.48446523E+03  d E =-.614606E-14
```

```
  FREE ENERGIE OF THE ION-ELECTRON SYSTEM (eV)
  ---------------------------------------------------
  free  energy   TOTEN  =      -484.46522993 eV

  energy  without entropy=     -484.46522993  energy(sigma->0) =     -484.46522993
 POSITION                                       TOTAL-FORCE (eV/Angst)
 -----------------------------------------------------------------------------------
     -1.40474     -4.21423      7.02371        -0.000138     -0.000043      0.000878
     -7.02371     -4.21423      1.40474         0.000273     -0.000570      0.000093
     -7.02371     -1.40474      4.21423         0.001342     -0.000423      0.001168
     -4.21423      4.21423      7.02371         0.001189      0.000639      0.002270
     -4.21423     -4.21423      4.21423        -0.000028      0.000736      0.000047
     -4.21423     -1.40474      7.02371        -0.000166      0.000257     -0.000083
     -7.02371      1.40474      1.40474         0.000834      0.000007     -0.000019
     -4.21423      1.40474      4.21423        -0.000197     -0.000072      0.000573
     -1.40474      1.40474      7.02371         0.000013     -0.000057     -0.000152
     -4.21423     -1.40474      1.40474         0.000157     -0.000203     -0.000181
      1.40474     -1.40474      7.02371        -0.000035      0.000149      0.000942
     -7.02371      4.21423     -1.40474         0.000051      0.000515     -0.000843
     -1.40474     -1.40474      4.21423        -0.000101      0.000179      0.000374
     -4.21423      4.21423      1.40474         0.000682     -0.000417      0.000108
     -1.40474      4.21423      4.21423        -0.000675      0.000290      0.000590
      1.40474      4.21423      7.02371         0.000713     -0.000232     -0.000129
     -1.40474      1.40474      1.40474         0.010395     -0.008319     -0.006749
     -1.40474      9.83320      4.21423        -0.027711     -0.028557     -0.026685
     -4.21423      7.02371     -1.40474        -0.016021      0.018082     -0.015559
      1.40474      1.40474      4.21423         0.000532      0.000927      0.001627
      5.60828      2.80414      8.41242         0.062886      0.033671      0.092997
     -0.00000      2.80948      2.80948        -0.001670     -0.006999     -0.007712
     -0.00000      5.61897      5.61897        -0.000218     -0.000341     -0.000386
     -8.42846     -0.00000      2.80948        -0.009242     -0.001154     -0.009154
      2.80949      2.80949      5.61897        -0.009863      0.000346     -0.009789
     -2.80949      2.80949     -0.00000        -0.001362      0.001676     -0.001143
     -5.61897      0.00000      5.61897        -0.000391     -0.008017     -0.008494
     -2.80949     -0.00000      8.42845        -0.002246      0.002664     -0.000857
     -5.61897     -2.80948      2.80949         0.000042     -0.000405     -0.000504
     -2.80949     -2.80949      5.61897        -0.000098     -0.000163     -0.000331
     -8.42845      2.80949     -0.00000        -0.005026     -0.005169     -0.001276
     -5.61897      2.80948      2.80948        -0.000086      0.000188     -0.000466
     -0.00000     -2.80949      8.42845        -0.001464      0.003460     -0.003063
     -2.80948      2.80949      5.61897         0.002170     -0.000449     -0.001472
     -5.61897      0.00000     -0.00000        -0.000173      0.000046      0.000107
     -2.80949     -0.00000      2.80948         0.002426     -0.000127     -0.001777
     -0.00000      0.00000      5.61897        -0.000142      0.000034     -0.000407
     -5.61897      5.61897      0.00000        -0.000626      0.004018     -0.003810
     -2.80949      5.61897      2.80948        -0.000098     -0.000008     -0.000332
      2.80948     -0.00000      8.42845        -0.005931     -0.006160     -0.000403
 -----------------------------------------------------------------------------------
    total drift:                               -0.000572     -0.001293     -0.000463
```

## Frequencies at the wave vectors that the supercell holds, in THz

(−0.300, 0.150, 0.050): 0.91 1.21 3.09 4.64 4.78 5.27

(0.000, 0.500, 0.500): 1.06 1.06 3.80 4.99 5.15 5.15

(−0.400, −0.300, −0.100): 1.07 1.20 3.10 4.78 4.88 5.12

(−0.200, −0.400, 0.200): 1.20 1.40 3.60 4.77 5.06 5.34

(0.500, −0.250, 0.250): 1.28 1.40 3.75 4.70 5.18 5.34

Further known sources of error: the electrons' incomplete convergence; the phonons' missing dipole–dipole term.
